# A search for the easiest sulfiding for S1: CeCr2AgO8

Its self-consistent runs, the preliminary ones and those for corrections included. Energies and band edges depend on the cutoff and k-points, and different programs and functionals share no zero
| Program | Functional | Cutoff (eV) | Cell | Å³/atom | k-points | Energy (eV) | Pressure (GPa) | Largest force (eV/Å) |
| --- | --- | --- | --- | --- | --- | --- | --- | --- |
| VASP | r2scan+rvv10 (spin) | 500 | Ce1O2 | 13.376 | 10 | −53.44395 |  | 0.0000 |
| VASP | r2scan+rvv10 | 600 | Ce1O2 | 13.320 | 8 | −53.45050 | −0.013 | 0.0000 |
| VASP | r2scan+rvv10 | 600 | Ce1O2 | 13.320 | 29 | −53.45073 | −0.040 | 0.0000 |
| VASP | r2scan+rvv10 (spin) | 500 | Cr2O4 | 9.446 | 15 | −69.44684 |  | 0.5802 |
| VASP | r2scan+rvv10 (spin) | 600 | Cr2O4 | 9.347 | 24 | −69.55404 | 0.159 | 0.0104 |
| VASP | r2scan+rvv10 | 500 | Cr2O4 | 9.347 | 36 | −67.06453 |  | 0.4733 |
| VASP | r2scan+rvv10 (spin) | 500 | Cr2O4 | 9.347 | 36 | −69.50842 |  | 0.0402 |
| VASP | r2scan+rvv10 (spin) | 500 | Cr2O4 | 9.347 | 36 | −69.07031 |  | 0.0189 |
| VASP | r2scan+rvv10 (spin) | 500 | Cr4O8 | 9.347 | 27 | −138.33828 |  | 0.5509 |
| VASP | r2scan+rvv10 (spin) | 500 | Cr2O4 | 9.347 | 36 | −69.50250 |  | 0.0164 |
| VASP | r2scan+rvv10 (spin) | 500 | Cr4O8 | 9.347 | 28 | −138.38355 |  | 0.1858 |
| VASP | r2scan+rvv10 (spin) | 500 | Cr4O8 | 9.347 | 20 | −138.32255 |  | 0.5496 |
| VASP | r2scan+rvv10 (spin) | 500 | Cr2O4 | 10.667 | 33 | −68.79815 |  | 0.2760 |
| VASP | r2scan+rvv10 (spin) | 500 | Cr2O4 | 10.667 | 33 | −68.33418 |  | 0.6252 |
| VASP | r2scan+rvv10 (spin) | 500 | Cr4O8 | 10.667 | 18 | −136.88034 |  | 0.5671 |
| VASP | r2scan+rvv10 (spin) | 600 | Cr4O8 | 9.329 | 15 | −138.52762 | 0.012 | 0.0085 |
| VASP | r2scan+rvv10 (spin) | 600 | Cr2O4 | 9.347 | 90 | −69.55144 | 0.165 | 0.0389 |
| VASP | r2scan+rvv10 (spin) | 600 | Cr4O8 | 9.329 | 50 | −138.52613 | 0.019 | 0.0126 |
| VASP | r2scan+rvv10 (spin) | 500 | Cr4Ag4O14 | 14.417 | 14 | −252.02058 |  | 0.5790 |
| VASP | r2scan+rvv10 | 600 | Cr4Ag4O14 | 12.782 | 10 | −252.68098 | −0.018 | 0.0213 |
| VASP | r2scan+rvv10 | 600 | Cr4Ag4O14 | 12.779 | 10 | −252.68091 | −0.023 | 0.0058 |
| VASP | r2scan+rvv10 | 600 | Cr4Ag4O14 | 12.779 | 38 | −252.68168 | −0.033 | 0.0062 |
| VASP | r2scan+rvv10 (spin) | 500 | Cr4Ag4O14 | 14.417 | 26 | −252.01988 |  | 0.5800 |
| VASP | r2scan+rvv10 (spin) | 500 | Cr4Ag4O14 | 14.417 | 26 | −252.01989 |  | 0.5796 |
| VASP | r2scan+rvv10 | 500 | Cr4Ag4O14 | 12.779 | 10 | −252.52367 |  | 0.0121 |
| VASP | r2scan+rvv10 (spin) | 500 | Cr4Ag4O14 | 14.417 | 26 | −252.01989 |  | 0.5792 |
| VASP | r2scan+rvv10 (spin) | 500 | Cr2O4 | 9.441 | 15 | −69.49959 |  | 0.0066 |
| VASP | r2scan+rvv10 (spin) | 600 | Cr2O4 | 9.351 | 24 | −69.55397 | 0.070 | 0.0089 |
| VASP | r2scan+rvv10 | 500 | Cr2O4 | 9.351 | 36 | −67.06224 |  | 0.4784 |
| VASP | r2scan+rvv10 (spin) | 500 | Cr2O4 | 9.351 | 36 | −69.50834 |  | 0.0333 |
| VASP | r2scan+rvv10 (spin) | 500 | Cr2O4 | 9.351 | 36 | −69.07006 |  | 0.0233 |
| VASP | r2scan+rvv10 (spin) | 500 | Cr4O8 | 9.351 | 18 | −138.33702 |  | 0.5544 |
| VASP | r2scan+rvv10 (spin) | 500 | Cr2O4 | 9.351 | 36 | −69.50260 |  | 0.0087 |
| VASP | r2scan+rvv10 (spin) | 500 | Cr4O8 | 9.351 | 28 | −138.38333 |  | 0.1787 |
| VASP | r2scan+rvv10 (spin) | 500 | Cr4O8 | 9.351 | 20 | −138.32241 |  | 0.5362 |
| VASP | r2scan+rvv10 (spin) | 500 | Cr2O4 | 10.671 | 33 | −68.79477 |  | 0.2730 |
| VASP | r2scan+rvv10 (spin) | 500 | Cr2O4 | 10.671 | 33 | −68.33126 |  | 0.6328 |
| VASP | r2scan+rvv10 (spin) | 500 | Cr4O8 | 10.671 | 18 | −136.87305 |  | 0.5643 |
| VASP | r2scan+rvv10 (spin) | 600 | Cr2O4 | 9.351 | 90 | −69.55148 | 0.059 | 0.0321 |
| VASP | r2scan+rvv10 (spin) | 500 | Cr4Ag4O14 | 13.653 | 14 | −252.29345 |  | 0.5054 |
| VASP | r2scan+rvv10 | 600 | Cr4Ag4O14 | 12.775 | 10 | −252.68067 | 0.044 | 0.0233 |
| VASP | r2scan+rvv10 | 600 | Cr4Ag4O14 | 12.775 | 38 | −252.68161 | −0.000 | 0.0224 |
| VASP | r2scan+rvv10 | 600 | S1H2 | 650.000 | 1 | −14.82476 | −0.001 | 0.0001 |
| VASP | r2scan+rvv10 | 600 | O1H2 | 650.000 | 1 | −15.06425 | −0.002 | 0.0013 |
| VASP | r2scan+rvv10 | 600 | O1H2 | 650.000 | 1 | −15.06426 | −0.002 | 0.0012 |
| VASP | r2scan+rvv10 (spin) | 500 | Cr4O6 | 9.773 | 13 | −125.14555 |  | 0.0436 |
| VASP | r2scan+rvv10 (spin) | 600 | Cr4O6 | 9.686 | 10 | −125.20748 | 0.102 | 0.0005 |
| VASP | r2scan+rvv10 | 500 | Cr4O6 | 9.686 | 13 | −117.00098 |  | 1.2994 |
| VASP | r2scan+rvv10 (spin) | 500 | Cr4O6 | 9.686 | 13 | −125.14691 |  | 0.0029 |
| VASP | r2scan+rvv10 (spin) | 500 | Cr4O6 | 9.686 | 13 | −125.13954 |  | 0.4577 |
| VASP | r2scan+rvv10 (spin) | 500 | Cr4O6 | 9.686 | 13 | −125.25606 |  | 0.2017 |
| VASP | r2scan+rvv10 (spin) | 500 | Cr4O6 | 9.686 | 13 | −125.39213 |  | 0.3998 |
| VASP | r2scan+rvv10 (spin) | 500 | Cr8O12 | 9.686 | 16 | −250.62409 |  | 0.5019 |
| VASP | r2scan+rvv10 (spin) | 600 | Cr4O6 | 9.569 | 10 | −125.51719 | 0.011 | 0.0075 |
| VASP | r2scan+rvv10 (spin) | 600 | Cr8O12 | 9.587 | 8 | −250.88161 | 0.010 | 0.0080 |
| VASP | r2scan+rvv10 (spin) | 500 | Ag6S2O8 | 13.575 | 4 | −188.98162 |  | 0.0317 |
| VASP | r2scan+rvv10 | 600 | Ag6S2O8 | 13.483 | 3 | −189.14604 | −0.020 | 0.0076 |
| VASP | r2scan+rvv10 | 600 | Ag6S2O8 | 13.483 | 10 | −189.14861 | −0.009 | 0.0102 |
| VASP | r2scan+rvv10 (spin) | 500 | Ce4S6O24 | 14.687 | 4 | −386.76003 |  | 0.3101 |
| VASP | r2scan+rvv10 (spin) | 600 | Ce4S6O24 | 14.143 | 4 | −387.08507 | −0.014 | 0.0259 |
| VASP | r2scan+rvv10 | 500 | Ce4S6O24 | 14.143 | 4 | −384.07039 |  | 0.1191 |
| VASP | r2scan+rvv10 (spin) | 500 | Ce4S6O24 | 14.143 | 4 | −386.90857 |  | 0.0347 |
| VASP | r2scan+rvv10 (spin) | 500 | Ce4S6O24 | 14.143 | 4 | −386.90985 |  | 0.0325 |
| VASP | r2scan+rvv10 (spin) | 500 | Ce4S6O24 | 14.143 | 4 | −386.90940 |  | 0.0322 |
| VASP | r2scan+rvv10 (spin) | 600 | Ce4S6O24 | 14.143 | 14 | −387.08685 | −0.041 | 0.0278 |
| VASP | r2scan+rvv10 (spin) | 500 | Cr1Ag1O2 | 11.996 | 14 | −53.58100 |  | 0.0678 |
| VASP | r2scan+rvv10 (spin) | 600 | Cr1Ag1O2 | 11.857 | 12 | −53.61387 | −0.017 | 0.0077 |
| VASP | r2scan+rvv10 | 500 | Cr1Ag1O2 | 11.857 | 14 | −51.27172 |  | 0.0346 |
| VASP | r2scan+rvv10 (spin) | 500 | Cr1Ag1O2 | 11.857 | 14 | −53.58466 |  | 0.0081 |
| VASP | r2scan+rvv10 (spin) | 500 | Cr2Ag2O4 | 11.857 | 18 | −107.18771 |  | 0.1428 |
| VASP | r2scan+rvv10 (spin) | 500 | Cr2Ag2O4 | 11.857 | 8 | −107.17803 |  | 0.0058 |
| VASP | r2scan+rvv10 (spin) | 500 | Cr1Ag1O2 | 11.857 | 16 | −53.58297 |  | 0.0052 |
| VASP | r2scan+rvv10 (spin) | 500 | Cr2Ag2O4 | 11.857 | 21 | −107.18690 |  | 0.1466 |
| VASP | r2scan+rvv10 (spin) | 500 | Cr1Ag1O2 | 11.857 | 20 | −53.58344 |  | 0.0038 |
| VASP | r2scan+rvv10 (spin) | 500 | Cr4Ag4O8 | 11.857 | 21 | −214.37407 |  | 0.1534 |
| VASP | r2scan+rvv10 (spin) | 500 | Cr1Ag1O2 | 11.857 | 35 | −53.58399 |  | 0.0088 |
| VASP | r2scan+rvv10 (spin) | 600 | Cr2Ag2O4 | 11.766 | 13 | −107.26017 | 0.036 | 0.0050 |
